# Local structure and the atoms' vibrations: Lu3B8Sb5O24, polymorph S75

The nominal charges in Lu3B8Sb5O24 are Lu +3, B +3, Sb +3 and O -2.

Local structure and the atoms' vibrations of polymorph S75: near contacts, from the learned potential's harmonic phonons
| Pair | Contacts in the primitive cell | Mean length (Å) | Static variance (Å²) | Thermal σ² at 20 K (Å²) | At 300 K | Range of lengths (Å) | Range of σ² at 300 K |
| --- | --- | --- | --- | --- | --- | --- | --- |
| B–O | 24 | 1.375 | 0.0005 | 0.0022 | 0.0023 | 1.334 to 1.419 | 0.0020 to 0.0026 |
| Sb–O | 19 | 2.133 | 0.0293 | 0.0032 | 0.0080 | 1.986 to 2.525 | 0.0026 to 0.0296 |
| Lu–O | 21 | 2.300 | 0.0069 | 0.0033 | 0.0067 | 2.161 to 2.464 | 0.0037 to 0.0118 |

The atoms' vibrations in S75, where β is the reduced partition function ratio for a nominal isotope one unit heavier than the element's mean mass
| Element | Kinetic energy at 300 K (meV) | Mean force constant (N/m) | 1000 ln β per mass unit at 300 K | At 600 K |
| --- | --- | --- | --- | --- |
| B | 89.42 | 626 | 165.85 | 52.84 |
| O | 58.92 | 324 | 45.83 | 13.45 |
| Sb | 41.45 | 277 | 0.84 | 0.22 |
| Lu | 40.37 | 230 | 0.35 | 0.09 |

Limits and warnings
The motion is harmonic, so the peaks are symmetric. These values have no error bar of their own.
With the force constants interpolated between the supercell's own wave vectors, S75 has imaginary modes down to 0.06i THz, which are left out of any sum that meets them. At q = (−1/23, −1/23, 1/23) in the conventional cell's reciprocal axes, interpolation gives 0.06i THz, and a supercell that holds that wave vector gives 0.26 THz. So that mode is an artefact of the interpolation.
For Sb in S75 43% of the rms force isn't harmonic at 600 K, so that element's motion is rough from there.
No separate long-range electric term is added to the phonons, so the splitting of longitudinal from transverse optical modes is missing at Γ and rough near it.
Neutrons are strongly absorbed by natural B, and that absorption is left out.

Wall time and hardware
The phonons, the pair distributions and the neutron spectra together, in the learned potential, for S75 (40 atoms in the cell): 78 s on one H100 and 20 CPU cores, both shared with up to five other calculations.
